# The study of self-trapping for F1-1: Rb3Li2Tl2Ag2Sb9O27

Its other runs
| Program | Run | Functional | Cutoff or basis | Atoms | k-mesh | Energy (eV) | Levels round the gap (eV) |
| --- | --- | --- | --- | --- | --- | --- | --- |
| VASP | supercell | pbesol | 300 eV | 90 | one point | −523.53769 | 3.859 3.951 5.426 5.639 |
| VASP | supercell | r2scan+rvv10 | 420 eV | 90 | one point | −1295.58899 | 3.512 3.597 5.645 5.883 |
| VASP | supercell distorted for a carrier | pbesol | 300 eV | 90 | one point | −523.23480 | 3.835 4.555 5.410 5.667 |
| VASP | supercell distorted for a carrier | pbesol | 300 eV | 90 | one point | −523.22605 | 3.831 4.561 5.411 5.669 |
| VASP | supercell distorted for a carrier | pbesol | 300 eV | 90 | one point | −523.20602 | 4.073 4.348 5.412 5.667 |
| VASP | supercell distorted for a carrier | pbesol | 300 eV | 90 | one point | −522.87072 | 3.956 4.447 5.405 5.628 |
| VASP | supercell distorted for a carrier | pbesol | 300 eV | 90 | one point | −523.22524 | 3.834 4.564 5.412 5.669 |
| VASP | supercell distorted for a carrier | pbesol | 300 eV | 90 | one point | −522.85411 | 3.948 4.464 5.403 5.628 |
| VASP | supercell distorted for a carrier | pbesol | 300 eV | 90 | one point | −523.24215 | 3.838 4.547 5.412 5.667 |
| VASP | supercell distorted for a carrier | pbesol | 300 eV | 90 | one point | −523.23714 | 4.057 4.157 5.459 5.669 |
| VASP | supercell distorted for a carrier | r2scan+rvv10 | 420 eV | 90 | one point | −1295.13788 | 3.459 4.462 5.609 5.922 |
| VASP | supercell distorted for a carrier | r2scan+rvv10 | 420 eV | 90 | one point | −1295.10909 | 3.762 4.177 5.612 5.937 |
| VASP | supercell | pbesol | 300 eV | 90 | one point | −523.53591 | 3.864 3.956 5.426 5.639 |
| VASP | supercell | pbesol | 300 eV | 90 | one point | −523.53630 | 3.868 3.957 5.425 5.639 |
